# Searches of neighbouring compositions: KEr3Te3Br18Cl4

DFT here is VASP in r²SCAN+rVV10. “The potential” is a learned interatomic potential.

KEr3Te2Br15Cl3, as DFT relaxed it:
P1; a 6.929, b 7.360, c 16.112, α 94.4, β 100.7, γ 90.7
K 0.078 0.761 0.732
Er 0.289 0.971 0.054
Er 0.391 0.728 0.267
Er 0.734 0.079 0.938
Te 0.939 0.579 0.385
Te 0.598 0.250 0.686
Br 0.695 0.541 0.216
Br 0.978 0.171 0.093
Br 0.516 0.048 0.213
Br 0.109 0.913 0.334
Br 0.363 0.130 0.553
Br 0.639 0.790 0.427
Br 0.162 0.636 0.531
Br 0.238 0.409 0.318
Br 0.797 0.285 0.420
Br 0.676 0.549 0.625
Br 0.305 0.393 0.756
Br 0.858 0.360 0.860
Br 0.892 0.081 0.627
Br 0.544 0.924 0.781
Br 0.434 0.272 0.992
Cl 0.572 0.802 0.998
Cl 0.182 0.675 0.116
Cl 0.035 0.871 0.916
K has 6 Br/Cl at 3.08–3.46 Å; Er has 6 Br/Cl at 2.59–2.82 Å; Te has 5 or 6 Br at 2.52–3.00 Å.

The relaxation of KEr3Te2Br15Cl3 on the coarser k-mesh, printed by the script:
step   energy/eV  volume/Å³  force/(eV/Å)  pressure/GPa  cycles
   1  -408.09779    799.215        0.3902         0.379      44
   2  -408.09349    815.302        0.3858         0.114      10
   3  -408.15035    804.665        0.0566          0.04      10
   4   -408.1514     804.78        0.0077         0.021      11

VASP's OSZICAR for KEr3Te2Br15Cl3, on the final 4×3×2 k-mesh:
       N       E                     dE             d eps       ncg     rms          rms(c)
DAV:   1    -0.408229518061E+03   -0.40823E+03   -0.38241E+00  5250   0.101E+01    0.427E+00
DAV:   2    -0.408171980954E+03    0.57537E-01   -0.48846E-01  6060   0.375E+00    0.627E+00
DAV:   3    -0.408195325414E+03   -0.23344E-01   -0.35862E-02  5680   0.951E-01    0.776E+00
DAV:   4    -0.408158111136E+03    0.37214E-01   -0.57623E-02  5540   0.154E+00    0.874E-01
DAV:   5    -0.408162715646E+03   -0.46045E-02   -0.49623E-02  5290   0.589E-01    0.817E-01
DAV:   6    -0.408163256496E+03   -0.54085E-03   -0.28130E-03  6300   0.266E-01    0.983E-01
DAV:   7    -0.408161401189E+03    0.18553E-02   -0.25363E-03  6240   0.209E-01    0.455E-01
DAV:   8    -0.408161392901E+03    0.82880E-05   -0.43814E-03  5740   0.194E-01    0.225E-01
DAV:   9    -0.408161216182E+03    0.17672E-03   -0.62362E-04  6130   0.123E-01    0.117E-01
DAV:  10    -0.408161211809E+03    0.43736E-05   -0.29040E-04  5260   0.493E-02    0.854E-02
DAV:  11    -0.408161213798E+03   -0.19893E-05   -0.25112E-05  4070   0.391E-02
   1 F= -.40816121E+03 E0= -.40816121E+03  d E =-.676806E-16

KEr2Te2Br12Cl3, as DFT relaxed it:
P1; a 6.642, b 10.127, c 20.887, α 102.7, β 94.2, γ 103.1
K 0.634 0.410 0.466
K 0.639 0.403 0.969
Er 0.324 0.893 0.039
Er 0.869 0.028 0.467
Er 0.324 0.888 0.538
Er 0.869 0.032 0.969
Te 0.847 0.730 0.186
Te 0.021 0.256 0.317
Te 0.848 0.735 0.686
Te 0.024 0.260 0.819
Br 0.649 0.090 0.363
Br 0.578 0.497 0.127
Br 0.676 0.727 0.289
Br 0.121 0.999 0.259
Br 0.390 0.375 0.300
Br 0.534 0.892 0.155
Br 0.957 0.500 0.367
Br 0.143 0.277 0.468
Br 0.837 0.252 0.208
Br 0.033 0.665 0.051
Br 0.129 0.625 0.222
Br 0.651 0.093 0.864
Br 0.577 0.505 0.627
Br 0.679 0.732 0.789
Br 0.125 0.004 0.760
Br 0.393 0.381 0.803
Br 0.532 0.893 0.654
Br 0.954 0.503 0.869
Br 0.141 0.283 0.972
Br 0.585 0.771 0.960
Br 0.842 0.254 0.709
Br 0.035 0.661 0.549
Br 0.605 0.150 0.544
Br 0.128 0.628 0.722
Cl 0.127 0.885 0.422
Cl 0.591 0.790 0.464
Cl 0.601 0.132 0.040
Cl 0.073 0.045 0.084
Cl 0.128 0.892 0.923
Cl 0.072 0.040 0.582
K has 7 or 8 Br/Cl at 3.20–3.79 Å; Er has 6 Br/Cl at 2.58–2.84 Å; Te has 4 Br at 2.49–2.94 Å.

The relaxation of KEr2Te2Br12Cl3 on the coarser k-mesh, printed by the script:
step   energy/eV  volume/Å³  force/(eV/Å)  pressure/GPa  cycles
   1   -653.1353   1315.583        0.4518         0.515      30
   2  -653.12916   1342.065        0.4456         0.269      11
   3  -653.22669   1325.384        0.0634         0.039       9
   4  -653.22831   1323.727        0.0194         0.019      11

VASP's OSZICAR for KEr2Te2Br12Cl3, on the final 4×3×1 k-mesh:
       N       E                     dE             d eps       ncg     rms          rms(c)
DAV:   1    -0.653277934021E+03   -0.65328E+03   -0.66247E+00  4530   0.102E+01    0.344E+00
DAV:   2    -0.653252880888E+03    0.25053E-01   -0.47371E-01  5310   0.396E+00    0.524E+00
DAV:   3    -0.653260563806E+03   -0.76829E-02   -0.40978E-02  5260   0.923E-01    0.554E+00
DAV:   4    -0.653252619916E+03    0.79439E-02   -0.67595E-03  5120   0.428E-01    0.483E+00
DAV:   5    -0.653248391305E+03    0.42286E-02   -0.57761E-02  4740   0.728E-01    0.251E+00
DAV:   6    -0.653246845430E+03    0.15459E-02   -0.18421E-02  4880   0.462E-01    0.200E+00
DAV:   7    -0.653244701568E+03    0.21439E-02   -0.43514E-03  5120   0.203E-01    0.133E+00
DAV:   8    -0.653244284570E+03    0.41700E-03   -0.19056E-03  4900   0.121E-01    0.818E-01
DAV:   9    -0.653244011720E+03    0.27285E-03   -0.92491E-04  5270   0.930E-02    0.455E-01
DAV:  10    -0.653244047512E+03   -0.35793E-04   -0.29506E-04  4690   0.602E-02    0.440E-01
DAV:  11    -0.653244027272E+03    0.20240E-04   -0.16450E-05  1990   0.324E-02    0.330E-01
DAV:  12    -0.653243990119E+03    0.37153E-04   -0.15926E-04  3690   0.450E-02    0.174E-01
DAV:  13    -0.653243984388E+03    0.57312E-05   -0.15309E-05  1990   0.329E-02
   1 F= -.65324398E+03 E0= -.65324398E+03  d E =-.187942E-18

KEr2Te2Br13Cl2, as DFT relaxed it:
P1; a 6.922, b 10.085, c 10.899, α 65.4, β 86.8, γ 78.2
K 0.885 0.971 0.293
Er 0.814 0.591 0.210
Er 0.380 0.369 0.211
Te 0.430 0.806 0.604
Te 0.261 0.316 0.828
Br 0.218 0.907 0.751
Br 0.721 0.303 0.363
Br 0.271 0.097 0.349
Br 0.046 0.468 0.038
Br 0.722 0.930 0.610
Br 0.150 0.638 0.605
Br 0.606 0.258 0.046
Br 0.597 0.571 0.791
Br 0.961 0.304 0.720
Br 0.651 0.685 0.399
Br 0.271 0.054 0.002
Br 0.877 0.857 0.048
Br 0.498 0.251 0.674
Cl 0.146 0.482 0.354
Cl 0.479 0.631 0.089
K has 8 Br at 3.32–3.96 Å; Er has 6 Br/Cl at 2.60–2.90 Å; Te has 3 or 4 Br at 2.48–2.82 Å.

The relaxation of KEr2Te2Br13Cl2 on the coarser k-mesh, printed by the script:
step   energy/eV  volume/Å³  force/(eV/Å)  pressure/GPa  cycles
   1  -332.93129    676.395        0.4762         0.507      12
   2  -332.92571    690.005        0.4794         0.277      10
   3  -332.96915    677.995         0.043         0.057      10
   4  -332.97055    677.943        0.0334         0.005      11
   5  -332.97201    676.964        0.0144         0.022      11

VASP's OSZICAR for KEr2Te2Br13Cl2, on the final 4×3×3 k-mesh:
       N       E                     dE             d eps       ncg     rms          rms(c)
DAV:   1    -0.333083795767E+03   -0.33308E+03   -0.33795E+00  5728   0.969E+00    0.263E+00
DAV:   2    -0.332977703399E+03    0.10609E+00   -0.40099E-01  6152   0.352E+00    0.487E+00
DAV:   3    -0.332987974930E+03   -0.10272E-01   -0.47423E-02  5608   0.104E+00    0.466E+00
DAV:   4    -0.332988854562E+03   -0.87963E-03   -0.23333E-03  6780   0.246E-01    0.481E+00
DAV:   5    -0.333013724805E+03   -0.24870E-01   -0.12645E-01  5664   0.168E+00    0.124E+01
DAV:   6    -0.332888410958E+03    0.12531E+00   -0.14594E+00  5918   0.607E+00    0.232E+01
DAV:   7    -0.332974598640E+03   -0.86188E-01   -0.36104E-01  6408   0.331E+00    0.859E+00
DAV:   8    -0.332970814745E+03    0.37839E-02   -0.70351E-02  6072   0.975E-01    0.391E+00
DAV:   9    -0.332973186288E+03   -0.23715E-02   -0.34074E-02  5800   0.921E-01    0.864E+00
DAV:  10    -0.332974229729E+03   -0.10434E-02   -0.83100E-03  5824   0.535E-01    0.594E+00
DAV:  11    -0.332971835008E+03    0.23947E-02   -0.25382E-02  5952   0.724E-01    0.212E+00
DAV:  12    -0.332972490204E+03   -0.65520E-03   -0.76197E-03  6288   0.329E-01    0.147E+00
DAV:  13    -0.332972500459E+03   -0.10255E-04   -0.69586E-04  6904   0.137E-01    0.118E+00
DAV:  14    -0.332972514411E+03   -0.13951E-04   -0.51738E-05  4776   0.286E-02    0.122E+00
DAV:  15    -0.332972475234E+03    0.39177E-04   -0.10624E-03  5776   0.147E-01    0.388E-01
DAV:  16    -0.332972530955E+03   -0.55721E-04   -0.86226E-04  6464   0.114E-01    0.981E-02
DAV:  17    -0.332972542216E+03   -0.11261E-04   -0.87395E-05  5272   0.375E-02    0.143E-01
DAV:  18    -0.332972538221E+03    0.39947E-05   -0.45478E-06  2640   0.231E-02
   1 F= -.33297254E+03 E0= -.33297254E+03  d E =-.149164E-32

KEr2Te3Br15Cl4, as DFT relaxed it:
P1; a 7.071, b 10.348, c 11.295, α 93.6, β 91.1, γ 93.5
K 0.052 0.902 0.031
Er 0.447 0.181 0.889
Er 0.966 0.409 0.895
Te 0.219 0.255 0.299
Te 0.854 0.839 0.689
Te 0.474 0.626 0.178
Br 0.284 0.392 0.765
Br 0.639 0.387 0.039
Br 0.302 0.792 0.301
Br 0.037 0.692 0.554
Br 0.443 0.084 0.122
Br 0.796 0.998 0.539
Br 0.014 0.373 0.445
Br 0.248 0.990 0.748
Br 0.108 0.493 0.133
Br 0.794 0.742 0.239
Br 0.548 0.708 0.653
Br 0.508 0.459 0.372
Br 0.363 0.125 0.452
Br 0.930 0.093 0.253
Br 0.442 0.734 0.980
Cl 0.702 0.004 0.880
Cl 0.093 0.201 0.974
Cl 0.930 0.651 0.874
Cl 0.728 0.287 0.748
K has 9 Br/Cl at 3.12–3.76 Å; Er has 6 or 7 Br/Cl at 2.56–2.94 Å; Te has 3 to 5 Br at 2.48–2.91 Å.

The relaxation of KEr2Te3Br15Cl4 on the coarser k-mesh, printed by the script:
step   energy/eV  volume/Å³  force/(eV/Å)  pressure/GPa  cycles
   1   -398.7712    811.344        0.4375         0.708      31
   2  -398.77774    827.666        0.4292         0.421      10
   3  -398.83422    823.067         0.069         0.047      10
   4  -398.83573    823.048        0.0165         0.029      12

VASP's OSZICAR for KEr2Te3Br15Cl4, on the final 4×3×2 k-mesh:
       N       E                     dE             d eps       ncg     rms          rms(c)
DAV:   1    -0.398964490885E+03   -0.39896E+03   -0.49267E+00  5600   0.969E+00    0.488E+00
DAV:   2    -0.398868961694E+03    0.95529E-01   -0.39166E-01  4440   0.294E+00    0.450E+00
DAV:   3    -0.398858654370E+03    0.10307E-01   -0.25621E-01  5570   0.186E+00    0.175E+00
DAV:   4    -0.398862821438E+03   -0.41671E-02   -0.58149E-02  4270   0.864E-01    0.887E-01
DAV:   5    -0.398862946245E+03   -0.12481E-03   -0.73614E-03  6320   0.435E-01    0.352E-01
DAV:   6    -0.398862739266E+03    0.20698E-03   -0.11290E-03  4210   0.124E-01    0.165E-01
DAV:   7    -0.398862787109E+03   -0.47843E-04   -0.84910E-04  5820   0.912E-02    0.769E-02
DAV:   8    -0.398862746744E+03    0.40365E-04   -0.78084E-05  4780   0.364E-02    0.592E-02
DAV:   9    -0.398862734020E+03    0.12724E-04   -0.83584E-05  5000   0.251E-02    0.213E-02
DAV:  10    -0.398862733555E+03    0.46444E-06   -0.67273E-06  2370   0.122E-02
   1 F= -.39886273E+03 E0= -.39886273E+03  d E =-.296741E-31

The lowest states of the two searches for KEr2Te2Br12Cl3, in the potential:
group  atoms  Å³/atom  meV/atom
P1        40    32.89       0.0
P1        40    32.82       0.5
P1        20    32.78       1.0
P1        40    32.82       1.1
P1        40    32.89       1.2
P1        40    32.98       1.2
P1        40    31.34       5.4
P1        40    30.91       5.9
P1        40    30.89       6.0
P1        40    30.89       6.1
P1        40    31.27       6.2
P1        40    31.77       6.6

The lowest of them:
P1; a 6.639, b 10.036, c 20.967, α 102.6, β 94.1, γ 103.3
K 0.632 0.411 0.465
K 0.638 0.404 0.969
Er 0.323 0.890 0.039
Er 0.868 0.032 0.468
Er 0.321 0.885 0.538
Er 0.870 0.037 0.970
Te 0.849 0.730 0.185
Te 0.023 0.255 0.316
Te 0.849 0.735 0.686
Te 0.027 0.260 0.818
Br 0.647 0.090 0.364
Br 0.587 0.496 0.129
Br 0.681 0.728 0.287
Br 0.124 0.002 0.260
Br 0.386 0.377 0.299
Br 0.529 0.889 0.154
Br 0.955 0.498 0.365
Br 0.142 0.283 0.470
Br 0.841 0.250 0.209
Br 0.032 0.659 0.050
Br 0.128 0.625 0.221
Br 0.650 0.093 0.866
Br 0.585 0.505 0.629
Br 0.683 0.734 0.787
Br 0.129 0.006 0.761
Br 0.388 0.383 0.801
Br 0.526 0.890 0.654
Br 0.952 0.501 0.867
Br 0.141 0.290 0.974
Br 0.587 0.771 0.959
Br 0.844 0.250 0.710
Br 0.034 0.654 0.548
Br 0.602 0.151 0.546
Br 0.125 0.626 0.720
Cl 0.124 0.886 0.422
Cl 0.590 0.790 0.464
Cl 0.600 0.134 0.041
Cl 0.072 0.044 0.084
Cl 0.129 0.893 0.924
Cl 0.067 0.037 0.582
K has 7 or 9 Br/Cl at 3.22–3.82 Å; Er has 6 Br/Cl at 2.59–2.85 Å; Te has 4 Br at 2.46–2.95 Å.

The lowest states of the two searches for KEr3Te2Br15Cl3, in the potential:
group  atoms  Å³/atom  meV/atom
P1        24    33.30       0.0
P1        24    33.29       0.2
P1        24    33.16       0.2
P1        24    33.33       0.9
P1        48    33.46       2.1
P1        48    33.47       3.2
P1        24    33.24       4.1
P1        48    33.26       4.1
P1        24    33.27       4.2
P1        48    33.17       4.6
P1        24    33.09       5.1
P1        48    33.19       5.2

The lowest of them:
P1; a 6.918, b 7.292, c 16.184, α 94.8, β 100.7, γ 90.5
K 0.080 0.771 0.735
Er 0.288 0.972 0.056
Er 0.392 0.727 0.269
Er 0.731 0.081 0.936
Te 0.941 0.579 0.385
Te 0.598 0.250 0.683
Br 0.695 0.536 0.218
Br 0.974 0.175 0.093
Br 0.517 0.049 0.214
Br 0.116 0.917 0.338
Br 0.367 0.131 0.552
Br 0.643 0.787 0.428
Br 0.159 0.636 0.529
Br 0.237 0.406 0.321
Br 0.800 0.286 0.420
Br 0.675 0.546 0.624
Br 0.305 0.393 0.750
Br 0.860 0.360 0.859
Br 0.889 0.080 0.622
Br 0.546 0.920 0.780
Br 0.429 0.274 0.991
Cl 0.570 0.802 0.998
Cl 0.179 0.674 0.118
Cl 0.033 0.867 0.918
K has 6 Br/Cl at 3.06–3.54 Å; Er has 6 Br/Cl at 2.60–2.83 Å; Te has 4 or 6 Br at 2.49–2.95 Å.

The lowest states of the two searches for KEr2Te3Br16Cl3, in the potential:
group  atoms  Å³/atom  meV/atom
P1        50    34.44       0.0
P1        50    34.38       0.3
P1        50    34.35       0.6
P1        50    34.38       0.7
P1        50    34.40       1.5
P1        50    34.13       1.6
P1        50    33.77       4.4
P1        50    33.91       5.3
P1        50    33.53       6.0
P1        50    33.75       6.6
P1        50    33.49       7.1
P1        50    33.60       7.1

The lowest of them:
P1; a 10.295, b 10.884, c 16.326, α 93.5, β 103.8, γ 102.4
K 0.627 0.768 0.054
K 0.491 0.784 0.593
Er 0.728 0.685 0.325
Er 0.326 0.548 0.199
Er 0.090 0.751 0.307
Er 0.927 0.857 0.831
Te 0.354 0.106 0.445
Te 0.953 0.181 0.260
Te 0.868 0.433 0.908
Te 0.184 0.651 0.734
Te 0.309 0.036 0.959
Te 0.950 0.176 0.666
Br 0.121 0.273 0.416
Br 0.539 0.993 0.442
Br 0.227 0.991 0.275
Br 0.944 0.587 0.401
Br 0.199 0.298 0.180
Br 0.755 0.146 0.324
Br 0.214 0.865 0.480
Br 0.659 0.692 0.472
Br 0.281 0.603 0.358
Br 0.405 0.990 0.103
Br 0.794 0.062 0.113
Br 0.524 0.791 0.238
Br 0.492 0.302 0.405
Br 0.349 0.554 0.038
Br 0.903 0.382 0.216
Br 0.040 0.987 0.996
Br 0.939 0.239 0.949
Br 0.530 0.043 0.913
Br 0.761 0.685 0.898
Br 0.689 0.344 0.777
Br 0.182 0.233 0.644
Br 0.724 0.969 0.758
Br 0.898 0.695 0.689
Br 0.153 0.744 0.897
Br 0.707 0.409 0.001
Br 0.065 0.413 0.796
Br 0.883 0.981 0.564
Br 0.288 0.873 0.709
Br 0.343 0.266 0.990
Br 0.190 0.555 0.590
Br 0.840 0.306 0.565
Br 0.419 0.619 0.804
Cl 0.918 0.897 0.344
Cl 0.838 0.665 0.193
Cl 0.139 0.680 0.159
Cl 0.557 0.474 0.251
Cl 0.099 0.047 0.795
Cl 0.455 0.169 0.597
K has 6 Br/Cl at 3.16–3.83 Å; Er has 6 or 7 Br/Cl at 2.60–2.90 Å; Te has 3 to 6 Br/Cl at 2.43–3.02 Å.

The lowest states of the two searches for K2Er3Te3Br19Cl4, in the potential:
group  atoms  Å³/atom  meV/atom
P1        62    34.26       0.0
P1        62    34.41       1.2
P1        62    34.25       1.7
P1        62    34.30       1.9
P1        62    34.31       2.4
P1        62    34.20       2.4
P1        62    34.12      15.2
P1        62    34.20      15.5
P1        62    34.16      18.1
P1        62    34.16      18.4
P1        62    34.04      18.5
P1        62    34.08      19.8

The lowest of them:
P1; a 6.943, b 18.170, c 18.433, α 66.9, β 86.4, γ 83.2
K 0.005 0.763 0.855
K 0.175 0.215 0.614
K 0.586 0.957 0.573
K 0.368 0.053 0.086
Er 0.148 0.798 0.592
Er 0.914 0.799 0.180
Er 0.612 0.053 0.818
Er 0.514 0.838 0.999
Er 0.815 0.233 0.824
Er 0.936 0.949 0.298
Te 0.539 0.455 0.166
Te 0.743 0.367 0.399
Te 0.065 0.095 0.419
Te 0.311 0.570 0.776
Te 0.514 0.618 0.542
Te 0.904 0.252 0.038
Br 0.467 0.217 0.762
Br 0.609 0.303 0.917
Br 0.030 0.656 0.284
Br 0.004 0.229 0.309
Br 0.257 0.439 0.097
Br 0.665 0.557 0.706
Br 0.976 0.392 0.970
Br 0.302 0.988 0.915
Br 0.131 0.212 0.920
Br 0.716 0.089 0.945
Br 0.813 0.066 0.157
Br 0.732 0.712 0.109
Br 0.950 0.341 0.694
Br 0.195 0.881 0.215
Br 0.211 0.217 0.119
Br 0.569 0.496 0.388
Br 0.843 0.142 0.511
Br 0.718 0.543 0.045
Br 0.233 0.438 0.782
Br 0.990 0.828 0.445
Br 0.347 0.750 0.730
Br 0.486 0.525 0.901
Br 0.845 0.596 0.492
Br 0.899 0.448 0.254
Br 0.255 0.023 0.310
Br 0.583 0.299 0.542
Br 0.424 0.480 0.581
Br 0.499 0.802 0.515
Br 0.481 0.752 0.914
Br 0.042 0.389 0.461
Br 0.355 0.141 0.464
Br 0.686 0.282 0.143
Br 0.358 0.565 0.195
Br 0.734 0.040 0.377
Br 0.429 0.342 0.321
Br 0.983 0.586 0.854
Br 0.829 0.802 0.683
Br 0.357 0.665 0.410
Cl 0.791 0.909 0.892
Cl 0.711 0.850 0.281
Cl 0.501 0.049 0.692
Cl 0.134 0.647 0.616
Cl 0.652 0.908 0.085
Cl 0.177 0.804 0.067
Cl 0.942 0.118 0.766
Cl 0.139 0.954 0.559
K has 6 to 8 Br/Cl at 3.10–3.85 Å; Er has 6 Br/Cl at 2.53–2.84 Å; Te has 3 to 5 Br at 2.44–2.97 Å.

The lowest states of the two searches for KEr2Te3Br15Cl4, in the potential:
group  atoms  Å³/atom  meV/atom
P1        25    32.45       0.0
P1        50    32.77       0.7
P1        25    32.65       0.8
P1        50    32.86       1.6
P1        25    32.31       1.6
P1        50    32.83       2.6
P1        25    33.57       2.8
P1        25    33.89       3.6
P1        50    33.73       4.1
P1        50    34.04       4.3
P1        50    33.75       4.7
P1        50    33.91       4.7

The lowest of them:
P1; a 7.050, b 10.366, c 11.158, α 93.7, β 91.3, γ 94.1
K 0.052 0.902 0.026
Er 0.450 0.182 0.889
Er 0.968 0.409 0.897
Te 0.217 0.255 0.299
Te 0.848 0.839 0.685
Te 0.480 0.626 0.181
Br 0.289 0.394 0.767
Br 0.644 0.384 0.043
Br 0.315 0.789 0.305
Br 0.025 0.695 0.548
Br 0.442 0.081 0.124
Br 0.790 0.998 0.537
Br 0.010 0.371 0.442
Br 0.246 0.991 0.745
Br 0.112 0.496 0.134
Br 0.800 0.743 0.241
Br 0.541 0.711 0.650
Br 0.505 0.457 0.378
Br 0.353 0.127 0.454
Br 0.932 0.091 0.252
Br 0.449 0.734 0.985
Cl 0.701 0.003 0.877
Cl 0.096 0.202 0.976
Cl 0.930 0.650 0.870
Cl 0.729 0.286 0.745
K has 9 Br/Cl at 3.10–3.87 Å; Er has 6 or 7 Br/Cl at 2.56–2.94 Å; Te has 3 to 5 Br at 2.46–2.91 Å.

The lowest states of the two searches for KEr2Te2Br13Cl2, in the potential:
group  atoms  Å³/atom  meV/atom
P1        20    33.82       0.0
P1        20    33.47       0.1
P1        20    34.21       0.8
P1        20    35.01       1.0
P1        40    34.08       1.1
P1        40    34.94       1.8
P1        20    33.54       3.9
P1        20    33.51       3.9
P1        20    33.65       4.1
P1        40    33.48       4.6
P1        20    33.84       4.6
P1        40    33.64       4.7

The lowest of them:
P1; a 6.926, b 10.026, c 10.910, α 65.8, β 87.3, γ 78.4
K 0.877 0.973 0.298
Er 0.815 0.590 0.212
Er 0.379 0.367 0.210
Te 0.431 0.805 0.603
Te 0.261 0.316 0.827
Br 0.220 0.909 0.744
Br 0.719 0.302 0.364
Br 0.275 0.094 0.342
Br 0.041 0.467 0.040
Br 0.718 0.931 0.613
Br 0.151 0.642 0.604
Br 0.605 0.259 0.044
Br 0.595 0.575 0.790
Br 0.963 0.308 0.717
Br 0.660 0.679 0.405
Br 0.274 0.056 0.994
Br 0.881 0.857 0.055
Br 0.495 0.255 0.674
Cl 0.149 0.477 0.356
Cl 0.478 0.630 0.090
K has 7 Br at 3.30–3.84 Å; Er has 6 Br/Cl at 2.61–2.89 Å; Te has 3 or 4 Br at 2.45–2.77 Å.
